# A pull to the peak of the stress for F2-1: Si3Sn2Se9O

Its self-consistent runs, the preliminary ones and those for corrections included. Energies and band edges depend on the cutoff and k-points, and different programs and functionals share no zero. A gap that is reported also takes in k-points off these meshes
| Program | Functional | Cutoff (eV) | Cell | Å³/atom | k-points | Energy (eV) | Band edges on its mesh (eV) | Pressure (GPa) | Largest force (eV/Å) |
| --- | --- | --- | --- | --- | --- | --- | --- | --- | --- |
| Our DFT code | r2scan+rvv10 | 500 | Sn8Si12O4Se36 | 26.769 | 4 | −255425.21688 | 5.2147 7.0594 | 0.000 | 0.0018 |
| Our DFT code | r2scan+rvv10 | 500 | Sn8Si12O4Se36 | 26.769 | 11 | −255425.21908 | 5.2147 6.9900 | 0.000 | 0.0024 |
| Our DFT code | r2scan+rvv10 | 500 | Sn8Si12O4Se36 | 26.885 | 6 | −255425.20109 | 5.1675 6.9441 | −0.080 | 0.0013 |
| Our DFT code | r2scan+rvv10 | 500 | Sn8Si12O4Se36 | 27.196 | 6 | −255425.18689 | 5.0050 6.8071 | −0.347 | 0.0018 |
| Our DFT code | r2scan+rvv10 | 500 | Sn8Si12O4Se36 | 27.106 | 6 | −255425.17785 | 5.0726 6.8296 | −0.323 | 0.0007 |
| Our DFT code | r2scan+rvv10 | 500 | Sn8Si12O4Se36 | 26.884 | 6 | −255425.19180 | 5.1595 6.9438 | −0.079 | 0.0018 |
| Our DFT code | r2scan+rvv10 | 500 | Sn8Si12O4Se36 | 26.915 | 6 | −255425.20407 | 5.1424 6.9372 | −0.089 | 0.0027 |
| Our DFT code | r2scan+rvv10 | 500 | Sn8Si12O4Se36 | 27.337 | 6 | −255425.01714 | 4.9456 6.7881 | −0.313 | 0.0015 |
| Our DFT code | r2scan+rvv10 | 500 | Sn8Si12O4Se36 | 27.353 | 6 | −255425.01730 | 4.9386 6.7798 | −0.330 | 0.0020 |
| Our DFT code | r2scan+rvv10 | 500 | Sn8Si12O4Se36 | 27.897 | 6 | −255424.45132 | 4.7019 6.5577 | −0.585 | 0.0007 |
| Our DFT code | r2scan+rvv10 | 500 | Sn8Si12O4Se36 | 27.944 | 6 | −255424.45262 | 4.6821 6.5407 | −0.627 | 0.0015 |
| Our DFT code | r2scan+rvv10 | 500 | Sn8Si12O4Se36 | 28.495 | 6 | −255423.56140 | 4.4615 6.2892 | −0.859 | 0.0007 |
| Our DFT code | r2scan+rvv10 | 500 | Sn8Si12O4Se36 | 28.561 | 6 | −255423.56264 | 4.4337 6.2659 | −0.906 | 0.0012 |
| Our DFT code | r2scan+rvv10 | 500 | Sn8Si12O4Se36 | 29.141 | 6 | −255422.37479 | 4.2158 5.9902 | −1.131 | 0.0013 |
| Our DFT code | r2scan+rvv10 | 500 | Sn8Si12O4Se36 | 29.207 | 6 | −255422.37571 | 4.1886 5.9671 | −1.172 | 0.0011 |
| Our DFT code | r2scan+rvv10 | 500 | Sn8Si12O4Se36 | 29.820 | 6 | −255420.91445 | 3.9675 5.6669 | −1.393 | 0.0072 |
| Our DFT code | r2scan+rvv10 | 500 | Sn8Si12O4Se36 | 29.877 | 6 | −255420.91488 | 3.9442 5.6477 | −1.424 | 0.0051 |
| Our DFT code | r2scan+rvv10 | 500 | Sn8Si12O4Se36 | 30.517 | 6 | −255419.20126 | 3.7208 5.3258 | −1.646 | 0.0069 |
| Our DFT code | r2scan+rvv10 | 500 | Sn8Si12O4Se36 | 31.127 | 6 | −255417.25529 | 3.5252 4.9885 | −1.854 | 0.0097 |
| Our DFT code | r2scan+rvv10 | 500 | Sn8Si12O4Se36 | 31.186 | 6 | −255417.25634 | 3.5039 4.9699 | −1.876 | 0.0033 |
| Our DFT code | r2scan+rvv10 | 500 | Sn8Si12O4Se36 | 31.826 | 6 | −255415.10206 | 3.3551 4.5953 | −2.097 | 0.0106 |
| Our DFT code | r2scan+rvv10 | 500 | Sn8Si12O4Se36 | 32.437 | 6 | −255412.76584 | 3.2199 4.2210 | −2.320 | 0.0073 |
| Our DFT code | r2scan+rvv10 | 500 | Sn8Si12O4Se36 | 32.318 | 6 | −255412.76620 | 3.2639 4.2513 | −2.277 | 0.0027 |
| Our DFT code | r2scan+rvv10 | 500 | Sn8Si12O4Se36 | 32.318 | 11 | −255412.76656 | 3.2638 4.2513 | −2.277 | 0.0028 |
| Our DFT code | r2scan+rvv10 | 500 | Sn8Si12O4Se36 | 32.266 | 11 | −255412.76656 | 3.2848 4.2619 | −2.261 | 0.0086 |
| Our DFT code | r2scan+rvv10 | 500 | Sn8Si12O4Se36 | 32.231 | 11 | −255412.76661 | 3.3004 4.2642 | −2.256 | 0.0030 |
| Our DFT code | r2scan+rvv10 | 500 | Sn8Si12O4Se36 | 32.139 | 11 | −255415.30247 | 3.6052 4.4467 | −2.051 | 0.0086 |
| Our DFT code | r2scan+rvv10 | 500 | Sn8Si12O4Se36 | 31.646 | 11 | −255415.47837 | 3.7582 4.5919 | −1.978 | 0.0088 |
| Our DFT code | r2scan+rvv10 | 500 | Sn8Si12O4Se36 | 30.779 | 11 | −255415.94125 | 4.0458 4.8833 | −1.545 | 0.0079 |
| Our DFT code | r2scan+rvv10 | 500 | Sn8Si12O4Se36 | 30.098 | 11 | −255416.13639 | 4.2971 5.0850 | −1.202 | 0.0052 |
| Our DFT code | r2scan+rvv10 | 500 | Sn8Si12O4Se36 | 29.634 | 11 | −255416.17898 | 4.4916 5.1540 | −1.084 | 0.0045 |
| Our DFT code | r2scan+rvv10 | 500 | Sn8Si12O4Se36 | 29.602 | 11 | −255416.17969 | 4.5073 5.1495 | −1.097 | 0.0062 |
| Our DFT code | r2scan+rvv10 | 500 | Sn8Si12O4Se36 | 29.354 | 11 | −255416.18353 | 4.6187 5.1621 | −1.110 | 0.0067 |
| Our DFT code | r2scan+rvv10 | 500 | Sn8Si12O4Se36 | 28.926 | 11 | −255416.17716 | 4.7975 5.2725 | −1.036 | 0.0058 |
| Our DFT code | r2scan+rvv10 | 500 | Sn8Si12O4Se36 | 29.255 | 11 | −255416.18527 | 4.6617 5.1803 | −1.106 | 0.0052 |
| Our DFT code | r2scan+rvv10 | 500 | Sn8Si12O4Se36 | 31.509 | 6 | −255416.20383 | 3.4247 4.7823 | −1.985 | 0.0078 |
| Our DFT code | r2scan+rvv10 | 500 | Sn8Si12O4Se36 | 32.135 | 6 | −255413.95454 | 3.2882 4.4095 | −2.203 | 0.0097 |
| Our DFT code | r2scan+rvv10 | 500 | Sn8Si12O4Se36 | 31.981 | 6 | −255414.53390 | 3.3213 4.5020 | −2.149 | 0.0055 |
| Our DFT code | r2scan+rvv10 | 500 | Sn8Si12O4Se36 | 32.287 | 6 | −255413.36512 | 3.2537 4.3152 | −2.261 | 0.0041 |
| Our DFT code | r2scan+rvv10 | 500 | Sn8Si12O4Se36 | 32.205 | 6 | −255413.36477 | 3.2841 4.3361 | −2.230 | 0.0078 |
| Our DFT code | r2scan+rvv10 | 500 | Sn8Si12O4Se36 | 32.171 | 6 | −255413.36402 | 3.2992 4.3453 | −2.215 | 0.0082 |
